# Powder patterns and thermal motion: Cs8Na8LiGaCuAgCl20, polymorph S227

DFT here is VASP in r²SCAN+rVV10.

The nominal charges in Cs8Na8LiGaCuAgCl20 are Cs +1, Na +1, Li +1, Ga +1, Cu +1, Ag +1 and Cl -1.

Conventional cell of polymorph S227 at 300 K, from DFT's static cell and the learned potential's expansion by zero-point and thermal motion together
| Space group | a (Å) | b | c | α (°) | β | γ |
| --- | --- | --- | --- | --- | --- | --- |
| P1 | 10.140 | 10.166 | 12.450 | 96.2 | 98.1 | 113.0 |

Its highest X-ray peaks from 2θ = 3.1° to 70°, simulated for a wavelength of 1.5406 Å and lines 0.12° wide, each given by the reflection that adds the most at its top, and how far the learned potential's own cell would shift that
| h k l | d (Å) | 2θ (°) | Peak's height (highest = 100) | Shift in 2θ (°) |
| --- | --- | --- | --- | --- |
| 0 0 1 | 12.129 | 7.28 | 75 | −0.01 |
| 1 1 −2 | 4.606 | 19.25 | 67 | −0.02 |
| −1 3 1 | 3.138 | 28.42 | 64 | 0.00 |
| 3 −1 1 | 3.095 | 28.82 | 76 | −0.01 |
| 0 0 4 | 3.032 | 29.43 | 58 | −0.03 |
| 2 2 −1 | 2.803 | 31.91 | 100 | −0.02 |

Mean square displacements in S227 at 300 K, in the learned potential (Å²)
| Li | Na | Cl | Cu | Ga | Ag | Cs |
| --- | --- | --- | --- | --- | --- | --- |
| 0.0412 | 0.0256 | 0.0231 | 0.0299 | 0.0264 | 0.0343 | 0.0225 |

Limits and warnings
Texture, absorption, anomalous scattering and diffuse scattering are left out.
In S227 46% of the rms force at 300 K isn't harmonic, so its values at that temperature and above are rough.
No separate long-range electric term is added to the phonons, so the splitting of longitudinal from transverse optical modes is missing at Γ and rough near it.
